# A search for the first reaction for S420: KV12Ag2Au9O36

Its self-consistent runs, the preliminary ones and those for corrections included. Energies and band edges depend on the cutoff and k-points, and different programs and functionals share no zero
| Program | Functional | Cutoff (eV) | Cell | Å³/atom | k-points | Energy (eV) | Pressure (GPa) | Largest force (eV/Å) |
| --- | --- | --- | --- | --- | --- | --- | --- | --- |
| VASP | r2scan+rvv10 (spin) | 500 | Au4O6 | 13.332 | 12 | −233.86840 |  | 0.1084 |
| VASP | r2scan+rvv10 | 600 | Au4O6 | 12.980 | 10 | −233.91433 | 0.122 | 0.0067 |
| VASP | r2scan+rvv10 | 600 | Au4O6 | 12.980 | 44 | −233.91461 | 0.139 | 0.0080 |
| VASP | r2scan+rvv10 (spin) | 500 | V4O10 | 18.057 | 10 | −154.86700 |  | 1.0012 |
| VASP | r2scan+rvv10 | 600 | V4O10 | 12.317 | 6 | −155.90969 | −0.141 | 0.0264 |
| VASP | r2scan+rvv10 | 600 | V4O10 | 12.322 | 8 | −155.91109 | 0.005 | 0.0062 |
| VASP | r2scan+rvv10 | 600 | V4O10 | 12.322 | 33 | −155.91140 | −0.001 | 0.0115 |
| VASP | r2scan+rvv10 (spin) | 500 | V6Ag2O16 | 12.396 | 8 | −278.84532 |  | 0.8063 |
| VASP | r2scan+rvv10 | 600 | V6Ag2O16 | 12.107 | 8 | −279.06996 | 0.001 | 0.0063 |
| VASP | r2scan+rvv10 | 600 | V6Ag2O16 | 12.107 | 36 | −279.07089 | −0.020 | 0.0052 |
| VASP | r2scan+rvv10 (spin) | 500 | V6Ag2O16 | 12.107 | 18 | −278.92003 |  | 0.0214 |
| VASP | r2scan+rvv10 | 500 | V6Ag2O16 | 12.107 | 18 | −278.92004 |  | 0.0209 |
| VASP | r2scan+rvv10 | 600 | V6Ag2O16 | 12.107 | 28 | −279.07045 | −0.020 | 0.0057 |
| VASP | r2scan+rvv10 (spin) | 500 | K2V6O16 | 13.277 | 9 | −264.77650 |  | 0.9135 |
| VASP | r2scan+rvv10 | 600 | K2V6O16 | 12.805 | 6 | −264.98986 | −0.009 | 0.0389 |
| VASP | r2scan+rvv10 | 600 | K2V6O16 | 12.805 | 26 | −264.98995 | −0.016 | 0.0389 |
| VASP | r2scan+rvv10 | 600 | O1H2 | 650.000 | 1 | −15.06426 | −0.002 | 0.0012 |
| VASP | r2scan+rvv10 | 600 | O1H2 | 650.000 | 1 | −15.06427 | −0.002 | 0.0012 |
| VASP | r2scan+rvv10 (spin) | 500 | H24O12 | 7.553 | 6 | −189.25167 |  | 0.1471 |
| VASP | r2scan+rvv10 | 600 | H24O12 | 7.623 | 6 | −189.36414 | 0.038 | 0.0126 |
| VASP | r2scan+rvv10 | 600 | H24O12 | 7.623 | 16 | −189.36403 | −0.232 | 0.0126 |
| VASP | r2scan+rvv10 (spin) | 500 | H24O12 | 7.799 | 6 | −189.14530 |  | 0.1302 |
| VASP | r2scan+rvv10 | 600 | H24O12 | 7.701 | 6 | −189.29033 | 0.054 | 0.0072 |
| VASP | r2scan+rvv10 | 600 | H24O12 | 7.701 | 18 | −189.29000 | −0.189 | 0.0077 |
| VASP | r2scan+rvv10 (spin) | 500 | H8O4 | 6.227 | 12 | −63.04217 |  | 0.1829 |
| VASP | r2scan+rvv10 | 600 | H8O4 | 6.064 | 12 | −63.09340 | 0.126 | 0.0226 |
| VASP | r2scan+rvv10 | 600 | H8O4 | 6.064 | 40 | −63.09294 | −0.169 | 0.0225 |
| VASP | r2scan+rvv10 (spin) | 500 | H2Au2O4 | 11.641 | 31 | −132.49267 |  | 0.1306 |
| VASP | r2scan+rvv10 | 600 | H2Au2O4 | 11.467 | 26 | −132.51398 | 0.023 | 0.0292 |
| VASP | r2scan+rvv10 | 600 | H2Au2O4 | 11.467 | 127 | −132.51388 | −0.042 | 0.0275 |
| VASP | r2scan+rvv10 (spin) | 500 | V6H6O18 | 11.416 | 9 | −280.53786 |  | 0.9338 |
| VASP | r2scan+rvv10 | 600 | V6H6O18 | 10.371 | 7 | −280.95372 | −0.022 | 0.0210 |
| VASP | r2scan+rvv10 | 600 | V6H6O18 | 10.371 | 26 | −280.95555 | −0.081 | 0.0237 |
| VASP | r2scan+rvv10 (spin) | 500 | V4Ag2O11 | 11.955 | 12 | −200.69829 |  | 0.8824 |
| VASP | r2scan+rvv10 | 600 | V4Ag2O11 | 11.699 | 12 | −200.87329 | −0.044 | 0.0065 |
| VASP | r2scan+rvv10 | 600 | V4Ag2O11 | 11.699 | 51 | −200.87361 | −0.086 | 0.0062 |
| VASP | r2scan+rvv10 (spin) | 500 | V4Ag2O11 | 11.699 | 17 | −200.75972 |  | 0.0136 |
| VASP | r2scan+rvv10 | 500 | V4Ag2O11 | 11.699 | 17 | −200.75972 |  | 0.0140 |
| VASP | r2scan+rvv10 | 600 | V4Ag2O11 | 11.699 | 39 | −200.87349 | −0.094 | 0.0065 |
| VASP | r2scan+rvv10 (spin) | 500 | H2Au2O4 | 11.609 | 31 | −132.49531 |  | 0.0893 |
| VASP | r2scan+rvv10 | 600 | H2Au2O4 | 11.444 | 26 | −132.51392 | 0.089 | 0.0280 |
| VASP | r2scan+rvv10 | 600 | H2Au2O4 | 11.444 | 127 | −132.51385 | 0.090 | 0.0267 |
| VASP | r2scan+rvv10 (spin) | 500 | K2V8O21 | 12.804 | 6 | −342.68964 |  | 0.9098 |
| VASP | r2scan+rvv10 | 600 | K2V8O21 | 12.558 | 6 | −342.93001 | −0.016 | 0.0322 |
| VASP | r2scan+rvv10 | 600 | K2V8O21 | 12.558 | 20 | −342.92991 | −0.035 | 0.0319 |
